# Charges and bonding: TaTi4NbVPS16Cl4, polymorph S42

The nominal charges in TaTi4NbVPS16Cl4 are Ta +5, Ti +4, Nb +5, V +5, P +5, S -2 and Cl -1.

Charges and bonding of TaTi4NbVPS16Cl4 in polymorph S42
Structure: S42 (P1), 56 atoms
Spins: parallel, as relaxed; U − J: V 2 eV, as calculated in VASP for this composition, chosen within the range tried to match HSE06's moment
No gap as relaxed, with no U and the relaxation's own spin order: S42 (P1)
Method: Bader basins of the density in r²SCAN+U with rVV10, by critic2

Bader charges (e) and basin volumes (Å³), as each element's mean (± is the change with lighter settings, and at least 0.01)
Ta: +2.03 ± 0.01, nominal charge +5, volume 11.7, sites from +2.02 to +2.04
Ti: +1.76 ± 0.01, nominal charge +4, volume 9.2, sites from +1.73 to +1.80
Nb: +1.85 ± 0.01, nominal charge +5, volume 11.9
V: +1.44 ± 0.01, nominal charge +5, volume 10.4, sites from +1.43 to +1.46
P: +0.78 ± 0.02, nominal charge +5, volume 15.9, sites from +0.60 to +0.96
S: -0.66 ± 0.01, nominal charge -2, volume 23.4, sites from -1.01 to -0.37
Cl: -0.65 ± 0.01, nominal charge -1, volume 26.1, sites from -0.67 to -0.64
Nominal charges are assumed with the formula, for every polymorph alike, and need not be this structure's oxidation states

Hirshfeld charges (e), as each element's mean
Ta +0.25, Ti +0.21, Nb +0.43, V +0.10, P +0.09, S -0.09, Cl -0.08

Least density on the line between neighbours (e/Å³), as a mean, with their mean distance and the ELF there
S–S: 1.01 at 2.04 Å, ELF 0.77
P–S: 0.86 at 2.13 Å, ELF 0.83
Ta–S: 0.49 at 2.53 Å, ELF 0.38
Nb–S: 0.46 at 2.55 Å, ELF 0.33
V–P: 0.43 at 2.45 Å, ELF 0.33
Ti–S: 0.40 at 2.48 Å, ELF 0.26
V–S: 0.35 at 2.48 Å, ELF 0.16
Ti–Cl: 0.34 at 2.50 Å, ELF 0.16

Range of the smooth density's electrostatic energy at the nuclei, among each element's sites (eV; not core levels: no exchange, correlation or one-centre terms)
Ta 0.12, Ti 0.32, Nb 0.04, V 0.35, P 0.92, S 1.64, Cl 0.56

Moments of 0.1 μB or more, in spheres (radii Ti 1.05 Å, V 1.10 Å, Nb 1.13 Å; the spin outside is missed, so projected moments can be larger)
Ti +0.44, +0.46, +0.40, +0.41; Nb +0.10; V +1.97, +2.25

Wall time and hardware
r²SCAN+rVV10+U, self-consistent (for the charges), in VASP at 600 eV, 56 atoms of S42 (P1), 16 k-points, 272 bands: 12479 s on 16 CPU cores (Intel(R) Xeon(R) Processor)
r²SCAN+rVV10+U, ELF of converged orbitals (for the charges), in VASP at 600 eV, 56 atoms of S42 (P1), 16 k-points, 272 bands: 71 s on 16 CPU cores (Intel(R) Xeon(R) Processor)
r²SCAN+U, self-consistent (for the charges' error bars), in VASP at 500 eV, 56 atoms of S42 (P1), 2 k-points, 270 bands: 941 s on 16 CPU cores (AMD EPYC)
Bader basins in critic2, 56 atoms of S42 (P1), grid 100×160×240: 18.3 s with 16 CPU threads (Intel(R) Xeon(R) Processor)
Hirshfeld charges in critic2, 56 atoms of S42 (P1), grid 100×160×240: 24.5 s with 16 CPU threads (Intel(R) Xeon(R) Processor)
